# A search for the first reaction for S26: Li5H2NO2

Its self-consistent runs, the preliminary ones and those for corrections included. Energies and band edges depend on the cutoff and k-points, and different programs and functionals share no zero
| Program | Functional | Cutoff (eV) | Cell | Å³/atom | k-points | Energy (eV) | Pressure (GPa) | Largest force (eV/Å) |
| --- | --- | --- | --- | --- | --- | --- | --- | --- |
| VASP | r2scan+rvv10 (spin) | 500 | Li2O1 | 7.961 | 16 | −19.90133 |  | 0.0000 |
| VASP | r2scan+rvv10 | 600 | Li2O1 | 7.968 | 10 | −19.90801 | 0.002 | 0.0000 |
| VASP | r2scan+rvv10 | 600 | Li2O1 | 7.968 | 35 | −19.90823 | 0.003 | 0.0000 |
| VASP | r2scan+rvv10 (spin) | 500 | Li4H8N4 | 7.765 | 9 | −88.71265 |  | 0.1082 |
| VASP | r2scan+rvv10 | 600 | Li4H8N4 | 7.695 | 8 | −88.78451 | 0.052 | 0.0145 |
| VASP | r2scan+rvv10 | 600 | Li4H8N4 | 7.695 | 26 | −88.78454 | −0.236 | 0.0152 |
| VASP | r2scan+rvv10 | 600 | O1H2 | 650.000 | 1 | −15.06425 | −0.002 | 0.0013 |
| VASP | r2scan+rvv10 | 600 | O1H2 | 650.000 | 1 | −15.06427 | −0.002 | 0.0012 |
| VASP | r2scan+rvv10 (spin) | 500 | H24O12 | 7.553 | 6 | −189.25167 |  | 0.1471 |
| VASP | r2scan+rvv10 | 600 | H24O12 | 7.623 | 6 | −189.36404 | 0.038 | 0.0118 |
| VASP | r2scan+rvv10 | 600 | H24O12 | 7.623 | 16 | −189.36405 | −0.232 | 0.0119 |
| VASP | r2scan+rvv10 (spin) | 500 | H24O12 | 7.799 | 6 | −189.14530 |  | 0.1302 |
| VASP | r2scan+rvv10 | 600 | H24O12 | 7.701 | 6 | −189.29033 | 0.054 | 0.0072 |
| VASP | r2scan+rvv10 | 600 | H24O12 | 7.701 | 18 | −189.29000 | −0.189 | 0.0077 |
| VASP | r2scan+rvv10 (spin) | 500 | H8O4 | 6.227 | 12 | −63.04217 |  | 0.1829 |
| VASP | r2scan+rvv10 | 600 | H8O4 | 6.065 | 12 | −63.09342 | 0.128 | 0.0228 |
| VASP | r2scan+rvv10 | 600 | H8O4 | 6.065 | 40 | −63.09322 | −0.156 | 0.0229 |
| VASP | r2scan+rvv10 (spin) | 500 | H12N4 | 7.914 | 8 | −82.50638 |  | 0.1259 |
| VASP | r2scan+rvv10 | 600 | H12N4 | 7.282 | 6 | −82.60072 | −0.082 | 0.0177 |
| VASP | r2scan+rvv10 | 600 | H12N4 | 7.282 | 22 | −82.60153 | −0.387 | 0.0177 |
| VASP | r2scan+rvv10 (spin) | 500 | H12N4 | 7.139 | 16 | −82.50115 |  | 0.1268 |
| VASP | r2scan+rvv10 | 600 | H12N4 | 6.924 | 10 | −82.57303 | −0.030 | 0.0196 |
| VASP | r2scan+rvv10 | 600 | H12N4 | 6.924 | 48 | −82.57322 | −0.315 | 0.0190 |
| VASP | r2scan+rvv10 (spin) | 500 | Li16O8 | 7.962 | 12 | −159.20865 |  | 0.0279 |
| VASP | r2scan+rvv10 | 600 | Li16O8 | 7.965 | 8 | −159.26018 | −0.021 | 0.0316 |
| VASP | r2scan+rvv10 | 600 | Li16O8 | 7.965 | 27 | −159.26097 | −0.023 | 0.0314 |
| VASP | r2scan+rvv10 | 600 | N1H3 | 487.500 | 1 | −20.19735 | −0.005 | 0.0042 |
| VASP | r2scan+rvv10 | 600 | N1H3 | 487.500 | 1 | −20.19734 | −0.005 | 0.0042 |
